# A search for the easiest sulfiding for S1: K4CrIr2O8

Its self-consistent runs, the preliminary ones and those for corrections included. Energies and band edges depend on the cutoff and k-points, and different programs and functionals share no zero
| Program | Functional | Cutoff (eV) | Cell | Å³/atom | k-points | Energy (eV) | Pressure (GPa) | Largest force (eV/Å) |
| --- | --- | --- | --- | --- | --- | --- | --- | --- |
| VASP | r2scan+rvv10 (spin) | 500 | K8Cr4O16 | 16.925 | 6 | −284.39742 |  | 0.3040 |
| VASP | r2scan+rvv10 | 600 | K8Cr4O16 | 15.991 | 5 | −284.65547 | 0.025 | 0.0145 |
| VASP | r2scan+rvv10 | 600 | K8Cr4O16 | 15.991 | 16 | −284.65645 | −0.056 | 0.0129 |
| VASP | r2scan+rvv10 (spin) | 500 | K3Ir1O4 | 17.762 | 9 | −111.51747 |  | 0.1049 |
| VASP | r2scan+rvv10 (spin) | 600 | K3Ir1O4 | 17.081 | 9 | −111.55296 | −0.027 | 0.0016 |
| VASP | r2scan+rvv10 (spin) | 600 | K3Ir1O4 | 17.081 | 30 | −111.55493 | −0.023 | 0.0044 |
| VASP | r2scan+rvv10 | 500 | K3Ir1O4 | 17.081 | 13 | −110.87739 |  | 0.0024 |
| VASP | r2scan+rvv10 (spin) | 500 | K3Ir1O4 | 17.081 | 13 | −111.54655 |  | 0.0046 |
| VASP | r2scan+rvv10 (spin) | 500 | K6Ir2O8 | 17.081 | 10 | −223.08209 |  | 0.0076 |
| VASP | r2scan+rvv10 (spin) | 500 | K6Ir2O8 | 17.081 | 12 | −223.08597 |  | 0.0057 |
| VASP | r2scan+rvv10 (spin) | 600 | K3Ir1O4 | 17.081 | 27 | −111.55494 | −0.024 | 0.0047 |
| VASP | r2scan+rvv10 (spin) | 500 | K12Ir12O36 | 14.113 | 4 | −1012.69524 |  | 0.1643 |
| VASP | r2scan+rvv10 | 600 | K12Ir12O36 | 13.895 | 4 | −1012.74924 | 0.063 | 0.0134 |
| VASP | r2scan+rvv10 (spin) | 500 | K12Ir12O36 | 13.895 | 4 | −1012.67920 |  | 0.0216 |
| VASP | r2scan+rvv10 | 500 | K12Ir12O36 | 13.895 | 4 | −1012.67104 |  | 0.0244 |
| VASP | r2scan+rvv10 (spin) | 500 | K12Ir12O36 | 13.895 | 4 | −1012.76853 |  | 0.0972 |
| VASP | r2scan+rvv10 (spin) | 500 | K12Ir12O36 | 13.895 | 6 | −1012.66941 |  | 0.0261 |
| VASP | r2scan+rvv10 (spin) | 600 | K12Ir12O36 | 13.895 | 8 | −1012.74158 | 0.069 | 0.0204 |
| VASP | r2scan+rvv10 (spin) | 600 | K12Ir12O36 | 13.895 | 8 | −1012.83064 | 0.308 | 0.1227 |
| VASP | r2scan+rvv10 (spin) | 500 | K6Ir4O12 | 16.124 | 6 | −357.27965 |  | 0.1841 |
| VASP | r2scan+rvv10 (spin) | 600 | K6Ir4O12 | 15.927 | 6 | −357.45342 | 0.028 | 0.0346 |
| VASP | r2scan+rvv10 (spin) | 600 | K6Ir4O12 | 15.927 | 26 | −357.44419 | 0.036 | 0.0429 |
| VASP | r2scan+rvv10 | 500 | K6Ir4O12 | 15.927 | 12 | −357.31578 |  | 0.4337 |
| VASP | r2scan+rvv10 (spin) | 500 | K6Ir4O12 | 15.927 | 12 | −357.42645 |  | 0.0606 |
| VASP | r2scan+rvv10 (spin) | 500 | K6Ir4O12 | 15.927 | 12 | −357.40667 |  | 0.3089 |
| VASP | r2scan+rvv10 (spin) | 500 | K6Ir4O12 | 15.927 | 12 | −357.42641 |  | 0.0511 |
| VASP | r2scan+rvv10 (spin) | 500 | K6Ir4O12 | 15.927 | 12 | −357.42639 |  | 0.0505 |
| VASP | r2scan+rvv10 (spin) | 500 | K6Ir4O12 | 15.927 | 12 | −357.42638 |  | 0.0479 |
| VASP | r2scan+rvv10 (spin) | 600 | K6Ir4O12 | 15.958 | 6 | −357.47469 | −0.003 | 0.0134 |
| VASP | r2scan+rvv10 (spin) | 600 | K6Ir4O12 | 15.958 | 15 | −357.47492 | 0.025 | 0.0122 |
| VASP | r2scan+rvv10 | 600 | S1H2 | 650.000 | 1 | −14.82476 | −0.001 | 0.0001 |
| VASP | r2scan+rvv10 | 600 | O1H2 | 650.000 | 1 | −15.06425 | −0.002 | 0.0013 |
| VASP | r2scan+rvv10 | 600 | O1H2 | 650.000 | 1 | −15.06426 | −0.002 | 0.0012 |
| VASP | r2scan+rvv10 (spin) | 500 | K3Cr1O4 | 19.128 | 6 | −79.88638 |  | 0.1344 |
| VASP | r2scan+rvv10 (spin) | 600 | K3Cr1O4 | 17.717 | 6 | −80.11037 | 0.118 | 0.0116 |
| VASP | r2scan+rvv10 (spin) | 600 | K3Cr1O4 | 17.758 | 9 | −80.11067 | −0.062 | 0.0144 |
| VASP | r2scan+rvv10 (spin) | 600 | K3Cr1O4 | 17.758 | 30 | −80.11046 | −0.027 | 0.0146 |
| VASP | r2scan+rvv10 | 500 | K3Cr1O4 | 17.758 | 13 | −79.56716 |  | 0.1697 |
| VASP | r2scan+rvv10 (spin) | 500 | K3Cr1O4 | 17.758 | 13 | −80.08593 |  | 0.0190 |
| VASP | r2scan+rvv10 (spin) | 500 | K6Cr2O8 | 17.758 | 10 | −160.17750 |  | 0.0217 |
| VASP | r2scan+rvv10 (spin) | 500 | K6Cr2O8 | 17.758 | 12 | −160.16573 |  | 0.0252 |
| VASP | r2scan+rvv10 (spin) | 500 | K3Cr1O4 | 20.265 | 18 | −79.51815 |  | 2.0348 |
| VASP | r2scan+rvv10 (spin) | 500 | K6Cr2O8 | 20.265 | 12 | −159.03823 |  | 2.0259 |
| VASP | r2scan+rvv10 (spin) | 500 | K3Cr1O4 | 20.265 | 17 | −79.51823 |  | 2.0348 |
| VASP | r2scan+rvv10 (spin) | 600 | K3Cr1O4 | 17.758 | 27 | −80.11041 | −0.037 | 0.0141 |
| VASP | r2scan+rvv10 (spin) | 500 | K3Cr1O4 | 19.128 | 18 | −79.88614 |  | 0.1341 |
| VASP | r2scan+rvv10 (spin) | 500 | K6Cr2O8 | 19.128 | 12 | −159.76356 |  | 0.1351 |
| VASP | r2scan+rvv10 (spin) | 500 | K3Cr1O4 | 19.128 | 19 | −79.88645 |  | 0.1343 |
| VASP | r2scan+rvv10 (spin) | 500 | K4Ir1O4 | 18.628 | 12 | −121.16565 |  | 0.1838 |
| VASP | r2scan+rvv10 (spin) | 600 | K4Ir1O4 | 18.396 | 12 | −121.18343 | 0.011 | 0.0103 |
| VASP | r2scan+rvv10 (spin) | 600 | K4Ir1O4 | 18.396 | 47 | −121.18313 | 0.033 | 0.0083 |
| VASP | r2scan+rvv10 | 500 | K4Ir1O4 | 18.396 | 17 | −120.33255 |  | 0.1989 |
| VASP | r2scan+rvv10 (spin) | 500 | K4Ir1O4 | 18.396 | 17 | −121.17368 |  | 0.0133 |
| VASP | r2scan+rvv10 (spin) | 500 | K8Ir2O8 | 18.396 | 14 | −242.34432 |  | 0.0104 |
| VASP | r2scan+rvv10 (spin) | 500 | K4Ir1O4 | 18.396 | 24 | −121.17343 |  | 0.0123 |
| VASP | r2scan+rvv10 (spin) | 600 | K4Ir1O4 | 18.396 | 46 | −121.18311 | 0.029 | 0.0104 |
| VASP | r2scan+rvv10 (spin) | 500 | K8S4O16 | 15.361 | 6 | −247.31934 |  | 0.0981 |
| VASP | r2scan+rvv10 | 600 | K8S4O16 | 14.867 | 5 | −247.46121 | 0.055 | 0.0065 |
| VASP | r2scan+rvv10 | 600 | K8S4O16 | 14.867 | 16 | −247.46129 | 0.021 | 0.0091 |

Further known sources of error: forms, sites, paths or phases that the search missed.
